# Thermodynamic integration for F1-1: Zn4Cu5Si2

Its self-consistent runs, the preliminary ones and those for corrections included. Energies and band edges depend on the cutoff and k-points, and different programs and functionals share no zero
| Program | Functional | Cutoff (eV) | Cell | Å³/atom | k-points | Energy (eV) | Pressure (GPa) | Largest force (eV/Å) |
| --- | --- | --- | --- | --- | --- | --- | --- | --- |
| VASP | r2scan+rvv10 | 600 | Cu10Zn8Si4 | 12.663 | 53 | −209.37936 | 0.073 | 0.0492 |
| VASP | r2scan+rvv10 | 600 | Cu20Zn16Si8 | 13.651 | 20 | −406.72108 | 2.434 | 2.2636 |
| VASP | r2scan+rvv10 | 600 | Cu20Zn16Si8 | 13.753 | 18 | −411.15790 | −1.610 | 2.6744 |
| VASP | r2scan+rvv10 | 600 | Cu10Zn8Si4 | 14.553 | 37 | −202.57880 | −2.097 | 2.1474 |
| VASP | r2scan+rvv10 | 600 | Cu20Zn16Si8 | 12.822 | 20 | −416.94054 | 0.624 | 1.3506 |
| VASP | r2scan+rvv10 | 600 | Cu20Zn16Si8 | 15.307 | 18 | −400.57330 | −1.916 | 4.3513 |
| VASP | r2scan+rvv10 | 600 | Cu10Zn8Si4 | 15.373 | 37 | −201.57341 | −4.302 | 2.5196 |
| VASP | r2scan+rvv10 | 600 | Cu20Zn16Si8 | 13.602 | 20 | −412.11633 | −1.614 | 2.6375 |
| VASP | r2scan+rvv10 | 600 | Cu20Zn16Si8 | 13.180 | 18 | −413.98136 | −0.412 | 3.6519 |
| VASP | r2scan+rvv10 | 600 | Cu10Zn8Si4 | 15.547 | 37 | −199.82659 | −1.069 | 2.8362 |
| VASP | r2scan+rvv10 | 600 | Cu20Zn16Si8 | 13.414 | 20 | −415.03761 | −3.239 | 1.6531 |
| VASP | r2scan+rvv10 | 600 | Cu20Zn16Si8 | 13.075 | 18 | −416.81816 | −2.178 | 1.6687 |
| VASP | r2scan+rvv10 | 600 | Cu10Zn8Si4 | 12.941 | 37 | −208.08819 | −0.152 | 1.7652 |
| VASP | r2scan+rvv10 | 600 | Cu20Zn16Si8 | 15.723 | 20 | −395.99038 | 0.223 | 4.1973 |
